# Thermodynamic integration for F1-1: SmMgScInF11

Its self-consistent runs, the preliminary ones and those for corrections included. Energies and band edges depend on the cutoff and k-points, and different programs and functionals share no zero
| Program | Functional | Cutoff (eV) | Cell | Å³/atom | k-points | Energy (eV) | Pressure (GPa) | Largest force (eV/Å) |
| --- | --- | --- | --- | --- | --- | --- | --- | --- |
| VASP | r2scan+rvv10 (4f in the core) | 600 | Sm4Mg4Sc4In4F44 | 12.884 | 6 | −631.71445 | −0.037 | 0.0273 |
| VASP | r2scan+rvv10 (4f in the core) | 600 | Sm8Mg8Sc8In8F88 | 12.682 | 3 | −1233.85959 | −0.339 | 3.9580 |
| VASP | r2scan+rvv10 (4f in the core) | 600 | Sm8Mg8Sc8In8F88 | 13.517 | 3 | −1238.66023 | −1.684 | 7.0813 |
| VASP | r2scan+rvv10 (4f in the core) | 600 | Sm8Mg8Sc8In8F88 | 14.495 | 3 | −1204.39241 | −2.179 | 6.9613 |
| VASP | r2scan+rvv10 (4f in the core) | 600 | Sm8Mg8Sc8In8F88 | 12.794 | 3 | −1257.99148 | −0.552 | 2.3696 |
| VASP | r2scan+rvv10 (4f in the core) | 600 | Sm8Mg8Sc8In8F88 | 14.998 | 3 | −1201.91165 | −1.320 | 6.1049 |
| VASP | r2scan+rvv10 (4f in the core) | 600 | Sm8Mg8Sc8In8F88 | 13.773 | 3 | −1217.79412 | −1.574 | 5.7541 |
| VASP | r2scan+rvv10 (4f in the core) | 600 | Sm8Mg8Sc8In8F88 | 13.544 | 3 | −1239.90399 | −2.296 | 5.1488 |
| VASP | r2scan+rvv10 (4f in the core) | 600 | Sm8Mg8Sc8In8F88 | 13.446 | 3 | −1244.97028 | −1.591 | 5.8785 |
| VASP | r2scan+rvv10 (4f in the core) | 600 | Sm8Mg8Sc8In8F88 | 13.708 | 3 | −1218.04922 | −1.635 | 5.7519 |
| VASP | r2scan+rvv10 (4f in the core) | 600 | Sm8Mg8Sc8In8F88 | 13.344 | 3 | −1248.94476 | −3.497 | 3.9739 |
| VASP | r2scan+rvv10 (4f in the core) | 600 | Sm8Mg8Sc8In8F88 | 13.136 | 3 | −1256.66782 | −1.319 | 2.6638 |
| VASP | r2scan+rvv10 (4f in the core) | 600 | Sm8Mg8Sc8In8F88 | 12.781 | 3 | −1252.92187 | 0.814 | 3.7422 |
| VASP | r2scan+rvv10 (4f in the core) | 600 | Sm8Mg8Sc8In8F88 | 14.470 | 3 | −1204.26257 | −2.860 | 5.7671 |
